# Phonons of S35 in DFT: VBSO3

Calculated with VASP (r²SCAN+rVV10) and phonopy.

## The displacements

| Run | Atom | Displacement (Å) | Energy above the undisplaced cell (meV) | Restoring force over displacement (eV/Å²) | Electronic steps |
| --- | --- | --- | --- | --- | --- |
| 1 | B 1 | 0.0159 0.0000 0.0122 | 5.87 | 28.724 | 25 |
| 2 | B 1 | 0.0000 0.0159 0.0122 | 5.48 | 27.371 | 25 |
| 3 | B 1 | −0.0159 0.0000 0.0122 | 5.52 | 27.588 | 25 |
| 4 | B 3 | 0.0159 0.0000 0.0122 | 5.52 | 27.590 | 25 |
| 5 | B 3 | 0.0000 0.0159 0.0122 | 5.59 | 27.915 | 25 |
| 6 | B 3 | −0.0159 0.0000 0.0122 | 5.87 | 28.725 | 25 |
| 7 | B 5 | 0.0159 0.0000 0.0122 | 5.59 | 27.914 | 25 |
| 8 | B 5 | 0.0000 0.0159 0.0122 | 5.87 | 28.724 | 25 |
| 9 | B 5 | −0.0159 0.0000 0.0122 | 5.48 | 27.370 | 25 |
| 10 | B 7 | 0.0159 0.0000 0.0122 | 5.48 | 27.370 | 25 |
| 11 | B 7 | 0.0000 0.0159 0.0122 | 5.52 | 27.589 | 25 |
| 12 | B 7 | −0.0159 0.0000 0.0122 | 5.59 | 27.916 | 25 |
| 13 | O 9 | 0.0159 0.0000 0.0122 | 5.18 | 26.208 | 25 |
| 14 | O 9 | 0.0000 0.0159 0.0122 | 5.08 | 25.851 | 25 |
| 15 | O 9 | −0.0159 0.0000 0.0122 | 3.20 | 15.853 | 25 |
| 16 | O 11 | 0.0159 0.0000 0.0122 | 3.21 | 15.852 | 25 |
| 17 | O 11 | 0.0000 0.0159 0.0122 | 6.55 | 32.567 | 25 |
| 18 | O 11 | −0.0159 0.0000 0.0122 | 5.17 | 26.209 | 25 |
| 19 | O 13 | 0.0159 0.0000 0.0122 | 6.55 | 32.567 | 25 |
| 20 | O 13 | 0.0000 0.0159 0.0122 | 5.18 | 26.207 | 25 |
| 21 | O 13 | −0.0159 0.0000 0.0122 | 5.08 | 25.851 | 25 |
| 22 | O 15 | 0.0159 0.0000 0.0122 | 5.08 | 25.853 | 25 |
| 23 | O 15 | 0.0000 0.0159 0.0122 | 3.21 | 15.853 | 25 |
| 24 | O 15 | −0.0159 0.0000 0.0122 | 6.56 | 32.571 | 25 |
| 25 | O 17 | 0.0159 0.0000 0.0122 | 5.08 | 24.301 | 25 |
| 26 | O 17 | 0.0000 0.0159 0.0122 | 2.51 | 11.648 | 25 |
| 27 | O 17 | −0.0159 0.0000 0.0122 | 4.24 | 21.882 | 25 |
| 28 | O 19 | 0.0159 0.0000 0.0122 | 4.24 | 21.880 | 25 |
| 29 | O 19 | 0.0000 0.0159 0.0122 | 1.53 | 8.490 | 25 |
| 30 | O 19 | −0.0159 0.0000 0.0122 | 5.08 | 24.304 | 25 |
| 31 | O 21 | 0.0159 0.0000 0.0122 | 2.51 | 11.647 | 25 |
| 32 | O 21 | 0.0000 0.0159 0.0122 | 4.24 | 21.881 | 25 |
| 33 | O 21 | −0.0159 0.0000 0.0122 | 1.53 | 8.490 | 25 |
| 34 | O 23 | 0.0159 0.0000 0.0122 | 1.53 | 8.491 | 25 |
| 35 | O 23 | 0.0000 0.0159 0.0122 | 5.08 | 24.300 | 25 |
| 36 | O 23 | −0.0159 0.0000 0.0122 | 2.51 | 11.648 | 25 |
| 37 | O 25 | 0.0159 0.0000 0.0122 | 3.29 | 16.767 | 25 |
| 38 | O 25 | 0.0000 0.0159 0.0122 | 2.49 | 12.544 | 25 |
| 39 | O 25 | −0.0159 0.0000 0.0122 | 3.49 | 17.126 | 25 |
| 40 | O 27 | 0.0159 0.0000 0.0122 | 5.29 | 26.674 | 25 |
| 41 | O 27 | 0.0000 0.0159 0.0122 | 3.29 | 16.767 | 25 |
| 42 | O 27 | −0.0159 0.0000 0.0122 | 2.49 | 12.544 | 25 |
| 43 | O 29 | 0.0159 0.0000 0.0122 | 2.49 | 12.544 | 25 |
| 44 | O 29 | 0.0000 0.0159 0.0122 | 3.48 | 17.127 | 25 |
| 45 | O 29 | −0.0159 0.0000 0.0122 | 5.28 | 26.675 | 25 |
| 46 | O 31 | 0.0159 0.0000 0.0122 | 3.49 | 17.131 | 25 |
| 47 | O 31 | 0.0000 0.0159 0.0122 | 5.28 | 26.674 | 25 |
| 48 | O 31 | −0.0159 0.0000 0.0122 | 3.29 | 16.764 | 25 |
| 49 | S 33 | 0.0159 0.0000 0.0122 | 2.33 | 12.474 | 25 |
| 50 | S 33 | 0.0000 0.0159 0.0122 | 3.58 | 17.310 | 25 |
| 51 | S 33 | −0.0159 0.0000 0.0122 | 2.80 | 13.256 | 25 |
| 52 | S 35 | 0.0159 0.0000 0.0122 | 0.73 | 4.234 | 25 |
| 53 | S 35 | 0.0000 0.0159 0.0122 | 2.33 | 12.474 | 25 |
| 54 | S 35 | −0.0159 0.0000 0.0122 | 3.58 | 17.310 | 25 |
| 55 | S 37 | 0.0159 0.0000 0.0122 | 3.58 | 17.310 | 25 |
| 56 | S 37 | 0.0000 0.0159 0.0122 | 2.80 | 13.252 | 25 |
| 57 | S 37 | −0.0159 0.0000 0.0122 | 0.73 | 4.233 | 25 |
| 58 | S 39 | 0.0159 0.0000 0.0122 | 2.80 | 13.249 | 25 |
| 59 | S 39 | 0.0000 0.0159 0.0122 | 0.73 | 4.235 | 25 |
| 60 | S 39 | −0.0159 0.0000 0.0122 | 2.33 | 12.474 | 25 |
| 61 | V 41 | 0.0159 0.0000 0.0122 | 4.83 | 24.650 | 25 |
| 62 | V 41 | 0.0000 0.0159 0.0122 | 3.19 | 16.887 | 25 |
| 63 | V 41 | −0.0159 0.0000 0.0122 | 3.61 | 17.831 | 25 |
| 64 | V 43 | 0.0159 0.0000 0.0122 | 3.61 | 17.824 | 25 |
| 65 | V 43 | 0.0000 0.0159 0.0122 | 2.67 | 12.661 | 25 |
| 66 | V 43 | −0.0159 0.0000 0.0122 | 4.83 | 24.657 | 25 |
| 67 | V 45 | 0.0159 0.0000 0.0122 | 2.67 | 12.650 | 25 |
| 68 | V 45 | 0.0000 0.0159 0.0122 | 4.83 | 24.663 | 25 |
| 69 | V 45 | −0.0159 0.0000 0.0122 | 3.19 | 16.895 | 25 |
| 70 | V 47 | 0.0159 0.0000 0.0122 | 3.19 | 16.885 | 25 |
| 71 | V 47 | 0.0000 0.0159 0.0122 | 3.61 | 17.822 | 25 |
| 72 | V 47 | −0.0159 0.0000 0.0122 | 2.67 | 12.646 | 25 |
| 73 | B 1 | −0.0159 0.0000 −0.0122 | 5.92 | 30.248 | 25 |
| 74 | B 1 | 0.0000 −0.0159 −0.0122 | 5.28 | 26.467 | 25 |
| 75 | B 1 | 0.0159 0.0000 −0.0122 | 5.45 | 27.287 | 25 |
| 76 | B 3 | −0.0159 0.0000 −0.0122 | 5.45 | 27.288 | 25 |
| 77 | B 3 | 0.0000 −0.0159 −0.0122 | 5.33 | 26.706 | 25 |
| 78 | B 3 | 0.0159 0.0000 −0.0122 | 5.92 | 30.249 | 25 |
| 79 | B 5 | −0.0159 0.0000 −0.0122 | 5.33 | 26.705 | 25 |
| 80 | B 5 | 0.0000 −0.0159 −0.0122 | 5.92 | 30.248 | 25 |
| 81 | B 5 | 0.0159 0.0000 −0.0122 | 5.28 | 26.466 | 25 |
| 82 | B 7 | −0.0159 0.0000 −0.0122 | 5.28 | 26.466 | 25 |
| 83 | B 7 | 0.0000 −0.0159 −0.0122 | 5.45 | 27.286 | 25 |
| 84 | B 7 | 0.0159 0.0000 −0.0122 | 5.33 | 26.707 | 25 |
| 85 | O 9 | −0.0159 0.0000 −0.0122 | 5.57 | 27.587 | 25 |
| 86 | O 9 | 0.0000 −0.0159 −0.0122 | 5.22 | 25.699 | 25 |
| 87 | O 9 | 0.0159 0.0000 −0.0122 | 3.05 | 15.425 | 25 |
| 88 | O 11 | −0.0159 0.0000 −0.0122 | 3.04 | 15.427 | 25 |
| 89 | O 11 | 0.0000 −0.0159 −0.0122 | 6.52 | 32.776 | 25 |
| 90 | O 11 | 0.0159 0.0000 −0.0122 | 5.58 | 27.584 | 25 |
| 91 | O 13 | −0.0159 0.0000 −0.0122 | 6.51 | 32.775 | 25 |
| 92 | O 13 | 0.0000 −0.0159 −0.0122 | 5.57 | 27.584 | 25 |
| 93 | O 13 | 0.0159 0.0000 −0.0122 | 5.22 | 25.693 | 25 |
| 94 | O 15 | −0.0159 0.0000 −0.0122 | 5.22 | 25.699 | 25 |
| 95 | O 15 | 0.0000 −0.0159 −0.0122 | 3.04 | 15.426 | 25 |
| 96 | O 15 | 0.0159 0.0000 −0.0122 | 6.51 | 32.781 | 25 |
| 97 | O 17 | −0.0159 0.0000 −0.0122 | 4.68 | 24.546 | 25 |
| 98 | O 17 | 0.0000 −0.0159 −0.0122 | 2.12 | 11.498 | 25 |
| 99 | O 17 | 0.0159 0.0000 −0.0122 | 4.87 | 23.727 | 25 |
| 100 | O 19 | −0.0159 0.0000 −0.0122 | 4.87 | 23.726 | 25 |
| 101 | O 19 | 0.0000 −0.0159 −0.0122 | 1.84 | 8.380 | 25 |
| 102 | O 19 | 0.0159 0.0000 −0.0122 | 4.68 | 24.542 | 25 |
| 103 | O 21 | −0.0159 0.0000 −0.0122 | 2.12 | 11.495 | 25 |
| 104 | O 21 | 0.0000 −0.0159 −0.0122 | 4.87 | 23.724 | 25 |
| 105 | O 21 | 0.0159 0.0000 −0.0122 | 1.84 | 8.381 | 25 |
| 106 | O 23 | −0.0159 0.0000 −0.0122 | 1.84 | 8.382 | 25 |
| 107 | O 23 | 0.0000 −0.0159 −0.0122 | 4.68 | 24.546 | 25 |
| 108 | O 23 | 0.0159 0.0000 −0.0122 | 2.12 | 11.498 | 25 |
| 109 | O 25 | −0.0159 0.0000 −0.0122 | 3.44 | 16.889 | 25 |
| 110 | O 25 | 0.0000 −0.0159 −0.0122 | 2.61 | 12.976 | 25 |
| 111 | O 25 | 0.0159 0.0000 −0.0122 | 3.32 | 16.932 | 25 |
| 112 | O 27 | −0.0159 0.0000 −0.0122 | 4.93 | 24.434 | 25 |
| 113 | O 27 | 0.0000 −0.0159 −0.0122 | 3.44 | 16.888 | 25 |
| 114 | O 27 | 0.0159 0.0000 −0.0122 | 2.61 | 12.977 | 25 |
| 115 | O 29 | −0.0159 0.0000 −0.0122 | 2.61 | 12.975 | 25 |
| 116 | O 29 | 0.0000 −0.0159 −0.0122 | 3.33 | 16.936 | 25 |
| 117 | O 29 | 0.0159 0.0000 −0.0122 | 4.93 | 24.443 | 25 |
| 118 | O 31 | −0.0159 0.0000 −0.0122 | 3.33 | 16.934 | 25 |
| 119 | O 31 | 0.0000 −0.0159 −0.0122 | 4.93 | 24.443 | 25 |
| 120 | O 31 | 0.0159 0.0000 −0.0122 | 3.44 | 16.886 | 25 |
| 121 | S 33 | −0.0159 0.0000 −0.0122 | 2.53 | 11.814 | 25 |
| 122 | S 33 | 0.0000 −0.0159 −0.0122 | 3.35 | 17.360 | 25 |
| 123 | S 33 | 0.0159 0.0000 −0.0122 | 2.60 | 13.807 | 25 |
| 124 | S 35 | −0.0159 0.0000 −0.0122 | 0.99 | 4.342 | 25 |
| 125 | S 35 | 0.0000 −0.0159 −0.0122 | 2.53 | 11.813 | 25 |
| 126 | S 35 | 0.0159 0.0000 −0.0122 | 3.35 | 17.360 | 25 |
| 127 | S 37 | −0.0159 0.0000 −0.0122 | 3.35 | 17.359 | 25 |
| 128 | S 37 | 0.0000 −0.0159 −0.0122 | 2.60 | 13.807 | 25 |
| 129 | S 37 | 0.0159 0.0000 −0.0122 | 0.99 | 4.342 | 25 |
| 130 | S 39 | −0.0159 0.0000 −0.0122 | 2.60 | 13.804 | 25 |
| 131 | S 39 | 0.0000 −0.0159 −0.0122 | 0.99 | 4.341 | 25 |
| 132 | S 39 | 0.0159 0.0000 −0.0122 | 2.53 | 11.815 | 25 |
| 133 | V 41 | −0.0159 0.0000 −0.0122 | 4.96 | 24.338 | 25 |
| 134 | V 41 | 0.0000 −0.0159 −0.0122 | 3.61 | 17.115 | 25 |
| 135 | V 41 | 0.0159 0.0000 −0.0122 | 3.52 | 17.848 | 25 |
| 136 | V 43 | −0.0159 0.0000 −0.0122 | 3.52 | 17.804 | 25 |
| 137 | V 43 | 0.0000 −0.0159 −0.0122 | 2.36 | 12.516 | 25 |
| 138 | V 43 | 0.0159 0.0000 −0.0122 | 4.96 | 24.333 | 25 |
| 139 | V 45 | −0.0159 0.0000 −0.0122 | 2.36 | 12.524 | 25 |
| 140 | V 45 | 0.0000 −0.0159 −0.0122 | 4.96 | 24.338 | 25 |
| 141 | V 45 | 0.0159 0.0000 −0.0122 | 3.61 | 17.116 | 25 |
| 142 | V 47 | −0.0159 0.0000 −0.0122 | 3.61 | 17.119 | 25 |
| 143 | V 47 | 0.0000 −0.0159 −0.0122 | 3.52 | 17.828 | 25 |
| 144 | V 47 | 0.0159 0.0000 −0.0122 | 2.36 | 12.518 | 25 |

## The run that the report quotes

```
DAV:  19    -0.486139609231E+03   -0.34283E-04   -0.12579E-04 22736   0.833E-02    0.341E-02
DAV:  20    -0.486139611162E+03   -0.19309E-05   -0.32083E-05 21880   0.402E-02    0.252E-02
DAV:  21    -0.486139625257E+03   -0.14095E-04   -0.44523E-05 20672   0.468E-02    0.165E-02
DAV:  22    -0.486139627206E+03   -0.19491E-05   -0.55000E-06 11784   0.270E-02    0.112E-02
DAV:  23    -0.486139632299E+03   -0.50931E-05   -0.21248E-05 18416   0.317E-02    0.760E-03
DAV:  24    -0.486139630207E+03    0.20921E-05   -0.42632E-06 11192   0.203E-02    0.376E-03
DAV:  25    -0.486139630081E+03    0.12621E-06   -0.31886E-06 10256   0.162E-02
   1 F= -.48613963E+03 E0= -.48613963E+03  d E =-.458792E-13  mag=    16.0000
```

```
  FREE ENERGIE OF THE ION-ELECTRON SYSTEM (eV)
  ---------------------------------------------------
  free  energy   TOTEN  =      -486.13963008 eV

  energy  without entropy=     -486.13963008  energy(sigma->0) =     -486.13963008
 POSITION                                       TOTAL-FORCE (eV/Angst)
 -----------------------------------------------------------------------------------
     -3.80938      1.89460      8.93036        -0.136288     -0.032624      0.050919
      3.17101      1.89460      8.93036        -0.001168      0.000528     -0.003736
      3.80938      5.08580     11.60970        -0.005770      0.004817     -0.011177
     -3.17101      5.08580     11.60970         0.004568     -0.002898     -0.003460
     -1.89460      3.17101      7.59070        -0.091004     -0.042736      0.112344
      5.08580      3.17101      7.59070         0.000946     -0.003076     -0.009304
      1.89460      3.80938      4.91136         0.012937     -0.023751     -0.007729
      1.89460      3.80938     10.27003         0.001838      0.002292     -0.003791
     -2.52572      4.50060      7.44103         0.022664     -0.035599      0.019328
      4.45467      4.50060      7.44103         0.005457      0.002682      0.000771
      2.52572      2.47980      4.76169        -0.108459     -0.010935      0.080639
      2.52572      2.47980     10.12036        -0.004741     -0.003606      0.002096
      2.47980      4.45467     11.46003        -0.000954      0.005715      0.001362
      2.47980      4.45467      6.10136        -0.005844      0.007195      0.007756
     -2.49566      2.52572      8.79288         0.546828      0.260497     -0.360005
      4.50060      2.52572      8.78070         0.001083     -0.006082      0.004454
      0.51857      3.55948     10.78240        -0.016078     -0.009614     -0.000903
      0.51857      3.55948      5.42373        -0.024601     -0.006820      0.003881
     -0.51857      3.42092      8.10307        -0.125174     -0.055855      0.038548
      6.46183      3.42092      8.10307         0.011877      0.011127      0.001798
      3.55948      6.46183     12.12207        -0.008490      0.005247      0.002410
     -3.42092      6.46183     12.12207        -0.010700      0.016460     -0.003105
      3.42092      0.51857      4.08406        -0.014680     -0.096662      0.013538
     -3.55948      0.51857      4.08406         0.010715     -0.013939     -0.001837
     -4.90885      4.56222      9.04105         0.002875      0.007628     -0.002678
      2.07154      4.56222      9.04105        -0.000349     -0.000656      0.000506
     -4.56222      2.07154      7.70139        -0.040922     -0.003195     -0.041770
      2.41818      2.07154      7.70139        -0.004946      0.007901      0.000864
     -2.41818      4.90885     10.38072         0.006936      0.003980      0.004106
      4.56222      4.90885     10.38072         0.003656     -0.006268      0.002242
     -2.07154      2.41818      6.36172        -0.003813     -0.001597      0.075036
      4.90885      2.41818      6.36172         0.000185     -0.000360      0.011356
     -1.07403      0.01930      8.24350         0.003282     -0.002490      0.005527
     -1.07403      0.01930      2.88482         0.008928     -0.007382      0.001286
     -0.01930      5.90637      6.90383         0.007708      0.012388     -0.000586
     -0.01930      5.90637     12.26250         0.007246      0.010820     -0.003348
      0.01930      1.07403      4.22449        -0.005906     -0.008581      0.000753
      0.01930      1.07403      9.58316        -0.011688     -0.006830     -0.001624
      1.07403      6.96110     10.92283        -0.007735      0.006992     -0.000075
     -5.90637      6.96110     10.92283        -0.008826      0.006960      0.002123
     -1.25165      3.34552     10.09417        -0.030544     -0.004724      0.014895
     -1.25165      3.34552      4.73550         0.012453      0.015135     -0.007080
     -5.72875      3.63488      7.41483         0.002216     -0.017640      0.006026
      1.25165      3.63488      7.41483         0.018605     -0.010567     -0.010566
     -3.34552      5.72875      8.75450        -0.012916      0.003513      0.008914
      3.63488      5.72875      8.75450        -0.012577      0.020982      0.009660
     -3.63488      1.25165      6.07516        -0.003617     -0.009119      0.009741
      3.34552      1.25165      6.07516         0.004788      0.010744     -0.020105
 -----------------------------------------------------------------------------------
    total drift:                               -0.001791      0.000459     -0.011235
```

## Frequencies at the wave vectors that the supercell holds, in THz

(0.500, 0.500, 0.500): 3.55 3.55 3.68 3.69 4.14 4.14 4.47 4.47 5.68 5.68 6.15 6.15 6.52 6.52 7.31 7.31 7.55 7.56 8.01 8.01 8.70 8.70 9.36 9.37 9.96 9.96 10.03 10.03 10.37 10.37 11.72 11.72 12.21 12.21 12.88 12.88 13.80 13.80 14.37 14.37 14.89 14.89 14.90 14.90 15.71 15.71 17.04 17.04 18.37 18.37 19.09 19.09 21.33 21.33 21.37 21.38 23.39 23.39 23.98 24.00 26.08 26.09 26.54 26.55 28.24 28.24 28.49 28.49 30.81 30.81 32.10 32.10

Further known sources of error: the phonons' missing dipole–dipole term; the form of the fit or interpolation.
